# Charges and bonding: Fe3Si4Se12F, polymorph S4

The nominal charges in Fe3Si4Se12F are Fe +3, Si +4, Se -2 and F -1.

Charges and bonding of Fe3Si4Se12F in polymorph S4
Structure: S4 (P1), 20 atoms
Spins: parallel, the lowest order that r²SCAN+U found in this cell; U − J: Fe 2.6 eV, as calculated in VASP for this composition, chosen within the range tried to match HSE06's moment
No gap as relaxed, with no U and the relaxation's own spin order: S4 (P1)
Method: Bader basins of the density in r²SCAN+U with rVV10, by critic2

Bader charges (e) and basin volumes (Å³), as each element's mean (± is the change with lighter settings, and at least 0.01)
Fe: +1.08 ± 0.01, nominal charge +3, volume 11.5, sites from +1.02 to +1.20
Si: +2.18 ± 0.01, nominal charge +4, volume 8.3, sites from +2.05 to +2.46
Se: -0.92 ± 0.01, nominal charge -2, volume 32.5, sites from -1.10 to -0.63
F: -0.86 ± 0.01, nominal charge -1, volume 20.9
Nominal charges are assumed with the formula, for every polymorph alike, and need not be this structure's oxidation states

Hirshfeld charges (e), as each element's mean
Fe +0.19, Si +0.22, Se -0.11, F -0.16

Least density on the line between neighbours (e/Å³), as a mean, with their mean distance and the ELF there
Si–F: 1.04 at 1.59 Å, ELF 0.70
Si–Se: 0.63 at 2.28 Å, ELF 0.89
Fe–Se: 0.45 at 2.46 Å, ELF 0.40
Fe–Fe: 0.21 at 2.93 Å, ELF 0.28
Only the outer shell of Si counts in this ELF, which raises it beside that element even where a bond is ionic. A high value there doesn't show covalent bonding.

Range of the smooth density's electrostatic energy at the nuclei, among each element's sites (eV; not core levels: no exchange, correlation or one-centre terms)
Fe 1.45, Si 0.27, Se 0.83, F 0.00

Moments of 0.1 μB or more, in spheres (radii Fe 1.08 Å, Se 1.03 Å; the spin outside is missed, so projected moments can be larger)
Fe +3.42, +3.81, +3.42; Se +0.12, +0.14

Wall time and hardware
r²SCAN+rVV10+U, self-consistent (for the charges; the 2 passes that it took to settle the electrons), in VASP at 600 eV, 20 atoms of S4 (P1), 64 k-points, 96 bands: 6420 s on 16 CPU cores (AMD EPYC)
r²SCAN+rVV10+U, ELF of converged orbitals (for the charges), in VASP at 600 eV, 20 atoms of S4 (P1), 64 k-points, 96 bands: 20 s on 16 CPU cores (AMD EPYC)
r²SCAN+U, self-consistent (for the charges' error bars), in VASP at 500 eV, 20 atoms of S4 (P1), 4 k-points, 96 bands: 215 s on 16 CPU cores (AMD EPYC)
Bader basins in critic2, 20 atoms of S4 (P1), grid 60×108×384: 9.6 s with 16 CPU threads (AMD EPYC)
Hirshfeld charges in critic2, 20 atoms of S4 (P1), grid 60×108×384: 12.1 s with 16 CPU threads (AMD EPYC)
